# A search for the whole electrode reaction for S42: BeXe5Cl12

Its self-consistent runs, the preliminary ones and those for corrections included. Energies and band edges depend on the cutoff and k-points, and different programs and functionals share no zero
| Program | Functional | Cutoff (eV) | Cell | Å³/atom | k-points | Energy (eV) | Pressure (GPa) | Largest force (eV/Å) |
| --- | --- | --- | --- | --- | --- | --- | --- | --- |
| VASP | r2scan+rvv10 (spin) | 500 | Cl4 | 29.159 | 15 | −23.65406 |  | 0.0891 |
| VASP | r2scan+rvv10 | 600 | Cl4 | 25.712 | 12 | −23.71812 | 0.001 | 0.0038 |
| VASP | r2scan+rvv10 | 600 | Cl4 | 25.576 | 12 | −23.72197 | 0.000 | 0.0074 |
| VASP | r2scan+rvv10 | 600 | Cl4 | 25.576 | 42 | −23.72262 | 0.094 | 0.0053 |
| VASP | r2scan+rvv10 (spin) | 500 | Xe4 | 72.610 | 8 | −93.58586 |  | 0.0000 |
| VASP | r2scan+rvv10 | 600 | Xe4 | 57.810 | 4 | −93.69033 | −0.002 | 0.0000 |
| VASP | r2scan+rvv10 | 600 | Xe4 | 57.743 | 8 | −93.69119 | −0.000 | 0.0000 |
| VASP | r2scan+rvv10 | 600 | Xe4 | 57.743 | 16 | −93.69341 | −0.006 | 0.0000 |
| VASP | r2scan+rvv10 (spin) | 500 | Be16Cl32 | 22.928 | 3 | −333.86144 |  | 0.0519 |
| VASP | r2scan+rvv10 | 600 | Be16Cl32 | 20.642 | 3 | −334.30122 | 0.039 | 0.0024 |
| VASP | r2scan+rvv10 | 600 | Be16Cl32 | 20.642 | 6 | −334.31530 | 0.113 | 0.0027 |
| VASP | r2scan+rvv10 (spin) | 500 | Li1Cl1 | 16.998 | 10 | −14.03082 |  | 0.0000 |
| VASP | r2scan+rvv10 | 600 | Li1Cl1 | 16.451 | 10 | −14.03993 | −0.006 | 0.0000 |
| VASP | r2scan+rvv10 | 600 | Li1Cl1 | 16.451 | 35 | −14.04104 | 0.012 | 0.0000 |
| VASP | r2scan+rvv10 (spin) | 500 | Be2 | 7.938 | 30 | −8.66499 |  | 0.0000 |
| VASP | r2scan+rvv10 | 600 | Be2 | 7.925 | 105 | −8.67710 | 0.036 | 0.0000 |
| VASP | r2scan+rvv10 | 600 | Be2 | 7.925 | 448 | −8.68238 | −0.025 | 0.0000 |
